# A molecule's splitting by DFT for F1-1: SrNb5Pt3

Its self-consistent runs, the preliminary ones and those for corrections included. Energies and band edges depend on the cutoff and k-points, and different programs and functionals share no zero. A gap that is reported also takes in k-points off these meshes
| Program | Functional | Cutoff (eV) | Cell | Å³/atom | k-points | Energy (eV) | Band edges on its mesh (eV) | Pressure (GPa) | Largest force (eV/Å) |
| --- | --- | --- | --- | --- | --- | --- | --- | --- | --- |
| Our DFT code | r2scan | 500 | Sr4Nb20Pt12 | 18.642 | 10 | −255950.58587 |  | 1.401 | 0.0425 |
| Our DFT code | r2scan | 500 | Sr4Nb20Pt12 | 18.822 | 31 | −255950.56393 |  | −0.000 | 0.0034 |
| Our DFT code | r2scan | 500 | Sr4Nb20Pt12 | 18.822 | 82 | −255950.57589 |  | −0.014 | 0.0440 |
| Our DFT code | r2scan | 500 | Sr4Pt12Nb20 | 37.329 | 20 | −255946.44734 |  | −0.891 | 0.4404 |
| Our DFT code | r2scan (spin) | 500 | O2 | 975.000 | 1 | −1131.96611 | −7.3214 −3.9109 | −0.000 | 0.0026 |
| Our DFT code | r2scan (spin) | 500 | O2 | 975.000 | 1 | −1131.96611 | −7.3214 −3.9109 | −0.000 | 0.0023 |
| Our DFT code | r2scan (spin) | 500 | Sr4Pt12Nb20O2 | 35.364 | 10 | −257082.10303 |  | −0.660 | 1.2721 |
| Our DFT code | r2scan | 500 | Sr4Pt12Nb20 | 37.329 | 10 | −255946.42296 |  | −0.906 | 0.4588 |
| Our DFT code | r2scan (spin) | 500 | Sr4Pt12Nb20O2 | 35.364 | 10 | −257082.00094 |  | −0.771 | 1.0335 |
| Our DFT code | r2scan | 500 | Sr4Pt12Nb20 | 37.329 | 10 | −255946.42299 |  | −0.906 | 0.4587 |
| Our DFT code | r2scan (spin) | 500 | Sr4Pt12Nb20O2 | 35.364 | 10 | −257081.89622 |  | −0.735 | 1.0747 |
| Our DFT code | r2scan (spin) | 500 | Sr4Pt12Nb20O2 | 35.364 | 10 | −257081.79987 |  | −0.738 | 1.1498 |
| Our DFT code | r2scan (spin) | 500 | Sr4Pt12Nb20O2 | 35.364 | 10 | −257081.57174 |  | −0.897 | 0.6632 |
| Our DFT code | r2scan (spin) | 500 | Sr4Pt12Nb20O2 | 35.364 | 10 | −257081.61064 |  | −0.958 | 0.5237 |
| Our DFT code | r2scan (spin) | 500 | Sr4Pt12Nb20O2 | 35.364 | 10 | −257082.11222 |  | −0.852 | 0.7878 |
| Our DFT code | r2scan (spin) | 500 | Sr4Pt12Nb20O2 | 35.364 | 10 | −257082.09620 |  | −0.802 | 0.4854 |
| Our DFT code | r2scan (spin) | 500 | Sr4Pt12Nb20O2 | 35.364 | 10 | −257082.08897 |  | −0.804 | 0.5166 |
| Our DFT code | r2scan (spin) | 500 | Sr4Pt12Nb20O2 | 35.364 | 10 | −257082.35416 |  | −0.755 | 1.7353 |
| Our DFT code | r2scan (spin) | 500 | Sr4Pt12Nb20O2 | 35.364 | 10 | −257082.02388 |  | −0.975 | 0.5876 |
| Our DFT code | r2scan (spin) | 500 | Sr4Pt12Nb20O2 | 35.364 | 10 | −257082.01982 |  | −0.923 | 0.6201 |
| Our DFT code | r2scan (spin) | 500 | Sr4Pt12Nb20O2 | 35.364 | 10 | −257082.02079 |  | −0.906 | 0.6372 |
| Our DFT code | r2scan (spin) | 500 | Sr4Pt12Nb20O2 | 35.364 | 10 | −257082.24930 |  | −0.857 | 1.6080 |
| Our DFT code | r2scan (spin) | 500 | Sr4Pt12Nb20O2 | 35.364 | 10 | −257078.63952 |  | −0.846 | 1.6643 |
| Our DFT code | r2scan (spin) | 500 | Sr4Pt12Nb20O2 | 35.364 | 10 | −257078.83327 |  | −1.142 | 0.5322 |
| Our DFT code | r2scan (spin) | 500 | Sr4Pt12Nb20O2 | 35.364 | 10 | −257079.27767 |  | −1.431 | 0.8956 |
| Our DFT code | r2scan (spin) | 500 | Sr4Pt12Nb20O2 | 35.364 | 10 | −257079.63848 |  | −0.934 | 0.6766 |
| Our DFT code | r2scan (spin) | 500 | Sr4Pt12Nb20O2 | 35.364 | 10 | −257079.65590 |  | −0.870 | 0.7577 |
| Our DFT code | r2scan (spin) | 500 | Sr4Pt12Nb20O2 | 35.364 | 10 | −257080.35894 |  | −1.134 | 1.0436 |
| Our DFT code | r2scan (spin) | 500 | Sr4Pt12Nb20O2 | 35.364 | 10 | −257080.56404 |  | −1.003 | 1.0494 |
| Our DFT code | r2scan (spin) | 500 | Sr4Pt12Nb20O2 | 35.364 | 10 | −257080.74201 |  | −1.010 | 1.1639 |
| Our DFT code | r2scan (spin) | 500 | Sr4Pt12Nb20O2 | 35.364 | 10 | −257080.95331 |  | −1.110 | 0.7755 |
| Our DFT code | r2scan (spin) | 500 | Sr4Pt12Nb20O2 | 35.364 | 10 | −257081.57072 |  | −1.012 | 0.4096 |
| Our DFT code | r2scan (spin) | 500 | Sr4Pt12Nb20O2 | 35.364 | 10 | −257081.69906 |  | −0.896 | 0.4410 |
| Our DFT code | r2scan (spin) | 500 | Sr4Pt12Nb20O2 | 35.364 | 10 | −257082.36824 |  | −0.813 | 0.4209 |
| Our DFT code | r2scan (spin) | 500 | Sr4Pt12Nb20O2 | 35.364 | 10 | −257082.30991 |  | −0.737 | 0.4527 |
| Our DFT code | r2scan (spin) | 500 | Sr4Pt12Nb20O2 | 35.364 | 10 | −257082.26207 |  | −0.701 | 0.4423 |
| Our DFT code | r2scan (spin) | 500 | Sr4Pt12Nb20O2 | 35.364 | 10 | −257082.26255 |  | −0.701 | 0.4436 |
| Our DFT code | r2scan (spin) | 500 | Sr4Pt12Nb20O2 | 35.364 | 10 | −257081.72212 |  | −0.861 | 0.5185 |
| Our DFT code | r2scan (spin) | 500 | Sr4Pt12Nb20O2 | 35.364 | 10 | −257082.41527 |  | −0.771 | 0.4736 |
| Our DFT code | r2scan (spin) | 500 | Sr4Pt12Nb20O2 | 35.364 | 10 | −257082.40806 |  | −0.771 | 0.4555 |
| Our DFT code | r2scan (spin) | 500 | Sr4Pt12Nb20O2 | 35.364 | 10 | −257082.35087 |  | −0.770 | 0.4185 |
| Our DFT code | r2scan (spin) | 500 | Sr4Pt12Nb20O2 | 35.364 | 10 | −257082.45286 |  | −0.838 | 0.4005 |
| Our DFT code | r2scan (spin) | 500 | Sr4Pt12Nb20O2 | 35.364 | 10 | −257082.45298 |  | −0.817 | 0.3968 |
| Our DFT code | r2scan (spin) | 500 | Sr4Pt12Nb20O2 | 35.364 | 10 | −257083.90442 |  | −0.790 | 0.4610 |
| Our DFT code | r2scan (spin) | 500 | Sr4Pt12Nb20O2 | 35.364 | 22 | −257082.10655 |  | −0.792 | 0.5085 |
| Our DFT code | r2scan | 500 | Sr4Pt12Nb20 | 37.329 | 22 | −255946.44751 |  | −0.889 | 0.4362 |
| Our DFT code | r2scan | 500 | Sr4Pt12Nb20 | 37.329 | 10 | −255946.42273 |  | −0.900 | 0.4644 |
| Our DFT code | r2scan (spin) | 500 | Sr4Pt12Nb20O2 | 35.364 | 22 | −257082.45577 |  | −0.801 | 0.4419 |
| Our DFT code | r2scan | 500 | Sr4Pt12Nb20 | 37.329 | 10 | −255946.42288 |  | −0.891 | 0.4580 |
| Our DFT code | r2scan (spin) | 500 | Sr4Pt12Nb20O2 | 35.364 | 22 | −257083.89121 |  | −0.773 | 0.4441 |
